# HSE06 under pressure for F1-2: Sr6Ti3Ge2RuO18

Its self-consistent runs, the preliminary ones and those for corrections included. Energies and band edges depend on the cutoff and k-points, and different programs and functionals share no zero. A gap that is reported also takes in k-points off these meshes
| Program | Functional | Cutoff (eV) | Cell | Å³/atom | k-points | Energy (eV) | Band edges on its mesh (eV) | Pressure (GPa) | Largest force (eV/Å) |
| --- | --- | --- | --- | --- | --- | --- | --- | --- | --- |
| Our DFT code | r2scan+rvv10 (spin) | 500 | Sr12Ti6Ge4Ru2O36 | 11.563 | 22 | −107192.31093 | 11.5547 11.9810 | −0.208 | 0.0017 |
| Our DFT code | r2scan+rvv10 (spin) | 500 | Sr12Ti6Ge4Ru2O36 | 11.679 | 32 | −107192.22590 | 11.3712 11.8264 | −2.094 | 0.0018 |
| Our DFT code | r2scan+rvv10 (spin) | 500 | Sr12Ti6Ge4Ru2O36 | 11.679 | 22 | −107192.22577 | 11.3771 11.8208 | −2.092 | 0.0016 |
| Our DFT code | r2scan+rvv10 (spin) | 500 | Sr12Ti6Ge4Ru2O36 | 11.679 | 32 | −107192.22580 | 11.3853 11.8112 | −2.089 | 0.0019 |
| Our DFT code | r2scan+rvv10 (spin) | 500 | Sr12Ti6Ge4Ru2O36 | 11.563 | 22 | −107192.25991 | 11.5498 11.9927 | −0.174 | 0.0019 |
| Our DFT code | r2scan+rvv10 (spin) | 500 | Sr12Ti6Ge4Ru2O36 | 11.334 | 22 | −107192.15801 | 11.9155 12.3081 | 3.851 | 0.0013 |
| Our DFT code | r2scan+rvv10 (spin) | 500 | Sr12Ti6Ge4Ru2O36 | 11.797 | 22 | −107192.12791 | 11.1968 11.6617 | −3.905 | 0.0020 |
| Our DFT code | hse06 (spin) | 500 | Sr12Ti6Ge4Ru2O36 | 11.563 | 4 | −106991.68296 | 10.6289 12.3990 |  |  |
| Our DFT code | r2scan+rvv10 (spin) | 500 | Sr12Ti6Ge4Ru2O36 | 11.334 | 22 | −107192.15801 | 11.9155 12.3082 |  |  |
| Our DFT code | r2scan+rvv10 (spin) | 500 | Sr12Ti6Ge4Ru2O36 | 11.563 | 22 | −107192.31093 | 11.5547 11.9811 |  |  |
| Our DFT code | r2scan+rvv10 (spin) | 500 | Sr12Ti6Ge4Ru2O36 | 11.797 | 22 | −107192.12791 | 11.1968 11.6617 |  |  |
| Our DFT code | hse06 (spin) | 500 | Sr12Ti6Ge4Ru2O36 | 11.334 | 4 | −106991.51985 | 10.9970 12.7260 |  |  |
| Our DFT code | hse06 (spin) | 500 | Sr12Ti6Ge4Ru2O36 | 11.563 | 4 | −106991.67851 | 10.6271 12.3976 |  |  |
| Our DFT code | hse06 (spin) | 500 | Sr12Ti6Ge4Ru2O36 | 11.797 | 4 | −106991.50560 | 10.2614 12.0765 |  |  |
